# Phonons of F2-1 in DFT: Si3SnGeO9

Calculated with VASP (r²SCAN+rVV10) and phonopy.

## The displacements

| Run | Atom | Displacement (Å) | Energy above the undisplaced cell (meV) | Restoring force over displacement (eV/Å²) | Electronic steps |
| --- | --- | --- | --- | --- | --- |
| 1 | O 1 | 0.0097 −0.0175 −0.0000 | 3.03 | 15.334 | 11 |
| 2 | O 1 | −0.0200 0.0000 0.0000 | 2.11 | 8.306 | 36 |
| 3 | O 1 | −0.0014 −0.0073 −0.0186 | 6.99 | 35.210 | 12 |
| 4 | O 3 | 0.0097 −0.0175 −0.0000 | 2.77 | 13.805 | 21 |
| 5 | O 3 | −0.0200 0.0000 0.0000 | 2.49 | 11.188 | 14 |
| 6 | O 3 | −0.0014 −0.0073 −0.0186 | 3.63 | 17.581 | 40 |
| 7 | O 5 | 0.0097 −0.0175 −0.0000 | 1.53 | 6.740 | 39 |
| 8 | O 5 | −0.0200 0.0000 0.0000 | 1.77 | 9.608 | 13 |
| 9 | O 5 | −0.0014 −0.0073 −0.0186 | 11.26 | 55.509 | 13 |
| 10 | O 9 | 0.0097 −0.0175 −0.0000 | 7.32 | 38.134 | 25 |
| 11 | O 9 | −0.0200 0.0000 0.0000 | 5.94 | 31.096 | 12 |
| 12 | O 9 | −0.0014 −0.0073 −0.0186 | 1.03 | 5.457 | 15 |
| 13 | O 11 | 0.0097 −0.0175 −0.0000 | 1.45 | 8.297 | 23 |
| 14 | O 11 | −0.0200 0.0000 0.0000 | 8.77 | 44.078 | 13 |
| 15 | O 11 | −0.0014 −0.0073 −0.0186 | 2.72 | 12.041 | 19 |
| 16 | O 13 | 0.0097 −0.0175 −0.0000 | 5.97 | 29.802 | 13 |
| 17 | O 13 | −0.0200 0.0000 0.0000 | 8.70 | 43.357 | 12 |
| 18 | O 13 | −0.0014 −0.0073 −0.0186 | 3.13 | 16.312 | 14 |
| 19 | O 15 | 0.0097 −0.0175 −0.0000 | 3.14 | 14.958 | 12 |
| 20 | O 15 | −0.0200 0.0000 0.0000 | 7.39 | 37.155 | 14 |
| 21 | O 15 | −0.0014 −0.0073 −0.0186 | 1.27 | 4.973 | 12 |
| 22 | O 25 | 0.0097 −0.0175 −0.0000 | 7.65 | 39.229 | 15 |
| 23 | O 25 | −0.0200 0.0000 0.0000 | 1.29 | 5.160 | 36 |
| 24 | O 25 | −0.0014 −0.0073 −0.0186 | 5.30 | 28.640 | 16 |
| 25 | O 27 | 0.0097 −0.0175 −0.0000 | 7.23 | 34.535 | 15 |
| 26 | O 27 | −0.0200 0.0000 0.0000 | 1.74 | 8.267 | 12 |
| 27 | O 27 | −0.0014 −0.0073 −0.0186 | 5.78 | 27.455 | 20 |
| 28 | Si 37 | 0.0097 −0.0175 −0.0000 | 8.96 | 44.944 | 15 |
| 29 | Si 37 | −0.0200 0.0000 0.0000 | 9.16 | 44.676 | 14 |
| 30 | Si 37 | −0.0014 −0.0073 −0.0186 | 9.77 | 47.681 | 5 |
| 31 | Si 39 | 0.0097 −0.0175 −0.0000 | 9.55 | 49.485 | 14 |
| 32 | Si 39 | −0.0200 0.0000 0.0000 | 9.64 | 48.232 | 11 |
| 33 | Si 39 | −0.0014 −0.0073 −0.0186 | 9.61 | 47.882 | 10 |
| 34 | Si 45 | 0.0097 −0.0175 −0.0000 | 9.23 | 46.080 | 14 |
| 35 | Si 45 | −0.0200 0.0000 0.0000 | 9.25 | 46.968 | 13 |
| 36 | Si 45 | −0.0014 −0.0073 −0.0186 | 9.02 | 44.997 | 15 |
| 37 | Ge 49 | 0.0097 −0.0175 −0.0000 | 8.11 | 39.830 | 14 |
| 38 | Ge 49 | −0.0200 0.0000 0.0000 | 6.79 | 35.547 | 14 |
| 39 | Ge 49 | −0.0014 −0.0073 −0.0186 | 7.87 | 39.662 | 15 |
| 40 | Sn 53 | 0.0097 −0.0175 −0.0000 | 1.89 | 9.221 | 17 |
| 41 | Sn 53 | −0.0200 0.0000 0.0000 | 1.88 | 12.532 | 25 |
| 42 | Sn 53 | −0.0014 −0.0073 −0.0186 | 1.79 | 10.565 | 28 |
| 43 | O 1 | −0.0097 0.0175 0.0000 | 3.15 | 15.550 | 23 |
| 44 | O 1 | 0.0200 −0.0000 −0.0000 | 1.19 | 8.190 | 14 |
| 45 | O 1 | 0.0014 0.0073 0.0186 | 6.53 | 32.413 | 13 |
| 46 | O 3 | −0.0097 0.0175 0.0000 | 2.79 | 13.810 | 11 |
| 47 | O 3 | 0.0200 −0.0000 −0.0000 | 2.15 | 12.000 | 13 |
| 48 | O 3 | 0.0014 0.0073 0.0186 | 3.27 | 16.907 | 40 |
| 49 | O 5 | −0.0097 0.0175 0.0000 | 1.16 | 6.653 | 11 |
| 50 | O 5 | 0.0200 −0.0000 −0.0000 | 2.01 | 9.305 | 14 |
| 51 | O 5 | 0.0014 0.0073 0.0186 | 11.18 | 56.883 | 11 |
| 52 | O 9 | −0.0097 0.0175 0.0000 | 8.33 | 40.050 | 13 |
| 53 | O 9 | 0.0200 −0.0000 −0.0000 | 6.95 | 33.429 | 14 |
| 54 | O 9 | 0.0014 0.0073 0.0186 | 1.13 | 5.435 | 20 |
| 55 | O 11 | −0.0097 0.0175 0.0000 | 1.85 | 8.138 | 5 |
| 56 | O 11 | 0.0200 −0.0000 −0.0000 | 8.28 | 41.257 | 13 |
| 57 | O 11 | 0.0014 0.0073 0.0186 | 2.05 | 11.855 | 13 |
| 58 | O 13 | −0.0097 0.0175 0.0000 | 6.03 | 30.208 | 11 |
| 59 | O 13 | 0.0200 −0.0000 −0.0000 | 8.11 | 40.705 | 13 |
| 60 | O 13 | 0.0014 0.0073 0.0186 | 3.49 | 16.824 | 12 |
| 61 | O 15 | −0.0097 0.0175 0.0000 | 2.84 | 14.928 | 12 |
| 62 | O 15 | 0.0200 −0.0000 −0.0000 | 8.09 | 40.373 | 12 |
| 63 | O 15 | 0.0014 0.0073 0.0186 | 0.73 | 4.978 | 13 |
| 64 | O 25 | −0.0097 0.0175 0.0000 | 7.54 | 36.851 | 14 |
| 65 | O 25 | 0.0200 −0.0000 −0.0000 | 0.78 | 5.152 | 14 |
| 66 | O 25 | 0.0014 0.0073 0.0186 | 6.63 | 31.131 | 25 |
| 67 | O 27 | −0.0097 0.0175 0.0000 | 6.83 | 35.739 | 12 |
| 68 | O 27 | 0.0200 −0.0000 −0.0000 | 1.58 | 8.336 | 15 |
| 69 | O 27 | 0.0014 0.0073 0.0186 | 4.87 | 25.892 | 15 |
| 70 | Si 37 | −0.0097 0.0175 0.0000 | 9.45 | 47.182 | 13 |
| 71 | Si 37 | 0.0200 −0.0000 −0.0000 | 9.43 | 48.340 | 11 |
| 72 | Si 37 | 0.0014 0.0073 0.0186 | 9.46 | 48.467 | 14 |
| 73 | Si 39 | −0.0097 0.0175 0.0000 | 9.81 | 47.357 | 14 |
| 74 | Si 39 | 0.0200 −0.0000 −0.0000 | 9.04 | 45.239 | 15 |
| 75 | Si 39 | 0.0014 0.0073 0.0186 | 10.25 | 51.605 | 11 |
| 76 | Si 45 | −0.0097 0.0175 0.0000 | 8.98 | 45.014 | 11 |
| 77 | Si 45 | 0.0200 −0.0000 −0.0000 | 10.15 | 50.102 | 13 |
| 78 | Si 45 | 0.0014 0.0073 0.0186 | 9.48 | 47.598 | 12 |
| 79 | Ge 49 | −0.0097 0.0175 0.0000 | 7.75 | 39.346 | 13 |
| 80 | Ge 49 | 0.0200 −0.0000 −0.0000 | 7.11 | 34.086 | 13 |
| 81 | Ge 49 | 0.0014 0.0073 0.0186 | 7.54 | 38.195 | 12 |
| 82 | Sn 53 | −0.0097 0.0175 0.0000 | 1.77 | 9.032 | 10 |
| 83 | Sn 53 | 0.0200 −0.0000 −0.0000 | 2.95 | 11.475 | 24 |
| 84 | Sn 53 | 0.0014 0.0073 0.0186 | 2.10 | 9.541 | 39 |

## The run that the report quotes

```
DAV:   5    -0.603658296087E+03   -0.44575E-03   -0.13523E-02   960   0.875E-01    0.382E-01
DAV:   6    -0.603658567382E+03   -0.27130E-03   -0.33032E-03   960   0.411E-01    0.199E-01
DAV:   7    -0.603658523001E+03    0.44382E-04   -0.92905E-04   960   0.203E-01    0.915E-02
DAV:   8    -0.603658510306E+03    0.12694E-04   -0.24434E-04   960   0.129E-01    0.753E-02
DAV:   9    -0.603658494023E+03    0.16284E-04   -0.46377E-05   888   0.498E-02    0.419E-02
DAV:  10    -0.603658500034E+03   -0.60109E-05   -0.94086E-06   536   0.454E-02    0.837E-03
DAV:  11    -0.603658501249E+03   -0.12151E-05   -0.70593E-06   480   0.224E-02
   1 F= -.60365850E+03 E0= -.60365850E+03  d E =-.827539E-22
```

```
  FREE ENERGIE OF THE ION-ELECTRON SYSTEM (eV)
  ---------------------------------------------------
  free  energy   TOTEN  =      -603.65850125 eV

  energy  without entropy=     -603.65850125  energy(sigma->0) =     -603.65850125
 POSITION                                       TOTAL-FORCE (eV/Angst)
 -----------------------------------------------------------------------------------
     -4.43077     -8.58652     -1.10633         0.013976      0.009701      0.007722
      0.44728     -8.58781     -1.11326         0.023847      0.011527      0.009797
     -1.45204     -6.28835     -1.16201         0.015855      0.007064      0.018477
     -6.33009     -6.28706     -1.15508         0.011127      0.005768      0.006858
     -1.95675     -8.73077     -5.46396        -0.080404     -0.203375     -1.132320
      2.91992     -8.73937     -5.48945        -0.005831      0.007435     -0.004370
     -3.95987     -3.61324     -4.76316         0.004295     -0.008530     -0.013303
     -8.83792     -3.61195     -4.75624         0.007528     -0.008289     -0.013251
     -3.58114     -5.08798     -2.55363        -0.021158     -0.026586      0.013889
      1.29691     -5.08927     -2.56056        -0.013399     -0.031952      0.012661
     -2.41622     -8.84771     -2.87491        -0.024958     -0.017581      0.086371
      2.46182     -8.84900     -2.88184         0.009547     -0.011086      0.023399
     -4.85178     -8.57157     -3.75475        -0.005653      0.003709     -0.011090
      0.02627     -8.57286     -3.76167         0.055301     -0.002719      0.034469
     -1.04038     -4.01328     -2.99898        -0.002667      0.009821      0.015933
     -5.91843     -4.01199     -2.99205        -0.008578      0.001694      0.013775
     -3.50177     -3.50362     -7.37078        -0.005561      0.010971     -0.021788
     -8.37982     -3.50233     -7.36385         0.004179      0.017266     -0.024637
     -2.33686     -7.26334     -7.69206         0.028424     -0.005389      0.024341
     -7.21490     -7.26205     -7.68513         0.012022      0.029282     -0.011537
     -1.06622     -3.77976     -6.49094        -0.004466     -0.002444      0.005849
     -5.94427     -3.77847     -6.48401        -0.010280      0.005546      0.003860
     -4.87762     -8.33805     -7.24671         0.016357     -0.002721     -0.015373
      0.00043     -8.33934     -7.25364        -0.031052     -0.027776      0.007237
     -1.68504     -6.55740     -4.03635         0.017435      0.063267      0.020159
     -6.56309     -6.55611     -4.02943         0.012469      0.003297     -0.026959
     -3.88433     -2.46069     -2.40598         0.004749      0.012928      0.015783
     -8.76238     -2.45940     -2.39905        -0.000311      0.012001      0.014279
     -4.23295     -5.79393     -6.20933        -0.012063     -0.005255      0.020283
      0.64510     -5.79522     -6.21626        -0.012005     -0.006007      0.019880
     -2.03366     -9.89064     -7.83970        -0.003565      0.031167      0.057224
      2.84439     -9.89193     -7.84663        -0.004368     -0.015557     -0.011955
     -1.48723     -3.76481     -9.13935        -0.025658     -0.010548      0.007382
     -6.36528     -3.76352     -9.13242        -0.027598      0.001177      0.016133
     -4.46595     -6.06298     -9.08368        -0.003179     -0.009917      0.003044
      0.41210     -6.06427     -9.09060        -0.008936     -0.011399      0.002670
     -1.59076     -8.55755     -7.04515        -0.067753     -0.015436      0.414198
     -6.46881     -8.55626     -7.03823         0.000946     -0.006193      0.020072
     -4.40419     -4.18591     -6.20605         0.013878     -0.012495      0.010504
      0.47386     -4.18720     -6.21298        -0.000042     -0.013083      0.012232
     -4.32724     -3.79378     -3.20053        -0.002936      0.002377     -0.004589
      0.55081     -3.79507     -3.20746        -0.011298      0.003926     -0.005477
     -1.51381     -8.16541     -4.03964         0.131739      0.200519      0.486761
     -6.39186     -8.16412     -4.03271        -0.002125      0.009577      0.009190
     -3.96297     -9.17147     -2.54286         0.027520      0.006211     -0.013986
      0.91508     -9.17275     -2.54979        -0.028946      0.009843     -0.026509
     -1.95502     -3.17986     -7.70282         0.014484      0.002223     -0.001103
     -6.83307     -3.17857     -7.69590         0.006589     -0.042945     -0.001603
     -1.86817     -5.51725     -2.63195        -0.006986     -0.017895     -0.023834
     -6.74621     -5.51596     -2.62502        -0.012590      0.003105      0.001067
     -4.04983     -6.83408     -7.61374        -0.012336      0.011861     -0.002950
      0.82822     -6.83537     -7.62066         0.024599      0.019555     -0.003536
     -4.58800     -6.65251     -0.10747        -0.027272     -0.012946     -0.007929
      0.29005     -6.65380     -0.11440        -0.028500     -0.014555     -0.017125
     -1.33000     -5.69882    -10.13822         0.029872      0.018275     -0.009823
     -6.20805     -5.69753    -10.13129         0.025734      0.011585     -0.010451
 -----------------------------------------------------------------------------------
    total drift:                               -0.000054      0.000023     -0.000379
```

## Frequencies at the wave vectors that the supercell holds, in THz

(0.500, 0.500, 0.000): 1.03 1.15 1.36 1.43 1.45 1.93 2.06 2.58 2.75 2.84 3.01 3.43 3.66 4.23 4.23 4.88 5.32 5.77 5.89 6.08 6.43 6.60 7.01 7.11 7.15 7.43 7.89 7.89 8.15 8.53 8.71 8.97 9.35 9.45 10.19 10.19 10.55 10.64 10.86 11.09 11.31 11.63 11.80 11.94 12.21 12.70 12.70 12.90 13.59 13.74 13.80 13.94 16.12 16.18 18.07 18.08 19.81 19.96 20.10 20.41 21.59 21.75 23.05 23.52 24.25 24.69 25.41 25.41 27.59 28.73 28.82 29.04 29.52 29.94 31.64 31.73 32.03 32.07 33.43 33.45 34.25 34.26 34.44 34.44

Further known sources of error: the electrons' incomplete convergence.
